# The study of a defect in HSE06 for F1-1: BaCaPb4Br2O5

Its self-consistent runs, the preliminary ones and those for corrections included. Energies and band edges depend on the cutoff and k-points, and different programs and functionals share no zero. A gap that is reported also takes in k-points off these meshes
| Program | Functional | Cutoff (eV) | Cell | Å³/atom | k-points | Energy (eV) | Band edges on its mesh (eV) | Pressure (GPa) | Largest force (eV/Å) |
| --- | --- | --- | --- | --- | --- | --- | --- | --- | --- |
| Our DFT code | r2scan+rvv10 | 500 | Ba4Ca4Pb16O20Br8 | 23.042 | 6 | −255554.75011 | 6.2523 9.1612 | −0.263 | 0.0553 |
| Our DFT code | r2scan+rvv10 | 500 | Ba4Ca4Pb16O20Br8 | 22.805 | 6 | −255554.76416 | 6.3856 9.2982 | −0.001 | 0.0009 |
| Our DFT code | r2scan+rvv10 | 500 | Ba4Ca4Pb16O20Br8 | 22.805 | 15 | −255554.76477 | 6.3758 9.3050 | −0.001 | 0.0009 |
| Our DFT code | r2scan (the frozen core as stored) | 500 | Ba4Ca4Pb16O20Br8 | 22.805 | 6 | −255635.43848 | 6.4085 9.3590 | 1.013 | 0.0235 |
| Our DFT code | r2scan (the frozen core as stored) | 500 | Ba4Ca4Pb16O20Br8 | 22.805 | 15 | −255635.43905 | 6.3985 9.3649 | 1.013 | 0.0235 |
| Our DFT code | r2scan (the frozen core as stored) | 500 | Ba4Ca4Pb16O20Br8 | 22.805 | 15 | −255635.43905 | 6.3985 9.3649 |  |  |
| Our DFT code | hse06 (the frozen core as stored) | 500 | Ba4Ca4Pb16O20Br8 | 22.805 | 3 | −255307.74500 | 6.0625 9.6134 |  |  |
| Our DFT code | r2scan (the frozen core as stored) | 500 | Ba4Ca4Pb16O20Br8 | 22.805 | 9 | −255635.43881 | 6.3986 9.3649 | 1.013 | 0.0235 |
| VASP | r2scan | 420 | Ba4Ca4Pb16O20Br8 | 22.805 | 9 | −1354.70613 |  | 0.613 | 0.1057 |
| VASP | r2scan+rvv10 | 420 | Ba4Ca4Pb16O20Br8 | 22.805 | 9 | −1341.17231 |  | −0.266 | 0.1258 |
| Our DFT code | r2scan | 500 | Ba4Ca4Pb16O20Br8 | 22.805 | 6 | −255635.53277 | 6.4083 9.3583 | 1.006 | 0.0276 |
| Our DFT code | r2scan | 500 | Ba4Ca4Pb16O20Br8 | 22.805 | 15 | −255635.53335 | 6.3984 9.3642 | 1.006 | 0.0276 |
| Our DFT code | r2scan | 500 | Ba4Ca4Pb16O20Br8 | 22.805 | 6 | −255635.53277 | 6.4083 9.3583 |  |  |
| Our DFT code | r2scan | 500 | Ba4Ca4Pb16O20Br8 | 22.805 | 8 | −255635.53304 | 6.3946 9.3661 |  |  |

Its other runs
| Program | Run | Functional | Cutoff or basis | Atoms | k-mesh | Charge | Energy (eV) | Levels round the gap (eV) |
| --- | --- | --- | --- | --- | --- | --- | --- | --- |
| VASP | supercell | pbesol | 300 eV | 104 | one point |  | −572.26263 | 2.025 2.033 4.626 4.629 |
| VASP | supercell | pbesol | 300 eV | 103 | one point | +2 | −570.39850 | 2.012 2.061 4.061 4.484 |
| VASP | supercell | pbesol | 300 eV | 103 | one point | +2 | −570.00104 | 2.023 2.054 3.478 4.226 |
| VASP | supercell | pbesol | 300 eV | 103 | one point | +2 | −569.83701 | 2.017 2.053 3.865 4.410 |
| VASP | supercell | pbesol | 300 eV | 103 | one point |  | −563.60461 | 1.999 3.246 4.498 4.540 |
| VASP | supercell | pbesol | 300 eV | 103 | one point |  | −563.60479 | 1.997 3.241 4.499 4.544 |
| VASP | supercell | pbesol | 300 eV | 103 | one point | -2 | −554.85187 | 3.260 4.255 4.483 4.557 |
| VASP | supercell | pbesol | 300 eV | 103 | one point | -2 | −554.84679 | 3.258 4.256 4.481 4.558 |
| VASP | supercell | pbesol | 300 eV | 103 | one point | -1 | −559.20306 | 3.194 4.298 4.508 4.579; 2.000 3.299 4.456 4.531 |
| VASP | supercell | pbesol | 300 eV | 103 | one point | -1 | −559.20251 | 3.190 4.288 4.504 4.576; 2.000 3.294 4.447 4.527 |
| VASP | supercell | pbesol | 300 eV | 103 | one point | -1 | −559.20405 | 3.192 4.295 4.504 4.579; 2.000 3.296 4.452 4.527 |
| VASP | supercell | pbesol | 300 eV | 103 | one point | +1 | −566.90503 | 2.031 2.973 4.411 4.566; 1.999 2.033 3.485 4.522 |
| VASP | supercell | pbesol | 300 eV | 103 | one point | +1 | −566.90287 | 2.030 2.978 4.403 4.567; 1.996 2.031 3.489 4.519 |
| VASP | supercell | pbesol | 300 eV | 103 | one point | +1 | −566.90490 | 2.031 2.977 4.409 4.563; 1.998 2.032 3.488 4.521 |
| VASP | supercell | r2scan+rvv10 | 420 eV | 104 | one point |  | −2682.32439 | 2.688 2.692 5.736 5.788 |
| VASP | supercell | r2scan+rvv10 | 420 eV | 103 | one point | +2 | −2681.26356 | 2.695 2.738 4.907 5.537 |
| VASP | supercell | r2scan+rvv10 | 420 eV | 103 | one point |  | −2672.85751 | 2.674 4.029 5.597 5.668 |
| VASP | supercell | r2scan+rvv10 | 420 eV | 103 | one point | -2 | −2662.09920 | 4.094 5.215 5.597 5.665 |
| VASP | supercell | r2scan+rvv10 | 420 eV | 103 | one point | -1 | −2667.49028 | 3.925 5.131 5.622 5.699; 2.679 4.057 5.553 5.647 |
| VASP | supercell | r2scan+rvv10 | 420 eV | 103 | one point | +1 | −2677.07339 | 2.706 3.546 5.454 5.699; 2.674 2.708 4.428 5.639 |
| VASP | supercell | hse06 | 420 eV | 103 | one point | +2 | −648.72136 | 2.362 2.404 5.193 5.744 |
| VASP | supercell | hse06 | 420 eV | 104 | one point |  | −650.58668 | 2.347 2.354 5.919 5.977 |
| VASP | supercell | hse06 | 420 eV | 103 | one point | +1 | −644.39803 | 2.366 3.447 5.592 5.873; 2.343 2.369 4.621 5.853 |
| VASP | supercell | hse06 | 420 eV | 103 | one point |  | −640.12919 | 2.334 3.917 5.749 5.845 |
| VASP | supercell | hse06 | 420 eV | 103 | one point | -1 | −634.63208 | 3.751 5.102 5.793 5.873; 2.340 3.971 5.684 5.820 |
| VASP | supercell | hse06 | 420 eV | 103 | one point | -2 | −629.16878 | 3.951 5.167 5.766 5.838 |
